# Searches of neighbouring compositions: Zn4Cu5Si2

DFT here is VASP in r²SCAN+rVV10. “The potential” is a learned interatomic potential.

Zn13Cu12Si, as DFT relaxed it:
P1; a 7.454, b 7.465, c 7.466, α 109.0, β 109.1, γ 108.9
Zn 0.453 0.813 0.460
Zn 0.132 0.503 0.872
Zn 0.196 0.548 0.554
Zn 0.871 0.143 0.503
Zn 0.134 0.879 0.505
Zn 0.873 0.507 0.144
Zn 0.426 0.184 0.188
Zn 0.820 0.599 0.828
Zn 0.501 0.135 0.868
Zn 0.542 0.200 0.555
Zn 0.824 0.827 0.595
Zn 0.542 0.544 0.187
Zn 0.497 0.858 0.118
Si 0.007 0.023 0.022
Cu 0.825 0.183 0.181
Cu 0.181 0.837 0.182
Cu 0.824 0.175 0.826
Cu 0.168 0.830 0.829
Cu 0.820 0.467 0.468
Cu 0.826 0.829 0.176
Cu 0.501 0.504 0.501
Cu 0.178 0.184 0.412
Cu 0.454 0.463 0.813
Cu 0.176 0.413 0.181
Cu 0.179 0.183 0.837
Cu 0.604 0.830 0.828
Zn has 10 to 12 neighbours at 2.44–2.92 Å; Cu has 11 or 12 neighbours at 2.42–2.82 Å; Si has 12 neighbours at 2.42–2.64 Å.

The relaxation of Zn13Cu12Si on the coarser k-mesh, printed by the script:
step   energy/eV  volume/Å³  force/(eV/Å)  pressure/GPa  cycles
   1  -248.45512    334.894        0.0815        -3.654      15
   2  -248.57922    325.088        0.0191          0.29      17
   3  -248.57897    325.754        0.0115        -0.091      19
   4  -248.61209    325.754        0.0878        -0.368      13
   5  -248.63339    324.412        0.0314          0.15      16
   6  -248.63343    324.739        0.0322         0.431      15
   7  -248.62999    325.855        0.0384        -0.485      21
   8  -248.63296    325.196        0.0051         0.153      15

VASP's OSZICAR for Zn13Cu12Si, on the final 6×6×6 k-mesh:
       N       E                     dE             d eps       ncg     rms          rms(c)
DAV:   1    -0.249273346198E+03   -0.24927E+03   -0.81642E+00 58776   0.231E+01    0.102E+01
DAV:   2    -0.248951108008E+03    0.32224E+00   -0.72240E+00 54720   0.335E+01    0.656E+00
DAV:   3    -0.248638464012E+03    0.31264E+00   -0.14486E+00 55744   0.206E+01    0.170E+00
DAV:   4    -0.248640164232E+03   -0.17002E-02   -0.19064E-01 56232   0.641E+00    0.102E+00
DAV:   5    -0.248640906335E+03   -0.74210E-03   -0.40971E-02 62744   0.238E+00    0.587E-01
DAV:   6    -0.248641819518E+03   -0.91318E-03   -0.76402E-03 71384   0.149E+00    0.235E-01
DAV:   7    -0.248641255872E+03    0.56365E-03   -0.52324E-03 61792   0.166E+00    0.168E-01
DAV:   8    -0.248641285216E+03   -0.29344E-04   -0.10976E-03 59504   0.466E-01    0.130E-01
DAV:   9    -0.248641260683E+03    0.24533E-04   -0.20838E-04 52960   0.259E-01    0.716E-02
DAV:  10    -0.248641247031E+03    0.13652E-04   -0.16024E-04 54896   0.154E-01    0.308E-02
DAV:  11    -0.248641247639E+03   -0.60734E-06   -0.33097E-05 37568   0.101E-01
   1 F= -.24864125E+03 E0= -.24863295E+03  d E =-.165884E-01

Zn3Cu9Si, as DFT relaxed it:
Cc; a 21.316, b 4.460, c 6.459, α 90.0, β 92.0, γ 90.0
Zn 4a 0.879 0.836 0.968
Zn 4a 0.762 0.666 0.012
Zn 4a 0.681 0.329 0.201
Si 4a 0.530 0.667 0.085
Cu 4a 0.994 0.662 0.930
Cu 4a 0.605 0.341 0.893
Cu 4a 0.918 0.340 0.123
Cu 4a 0.643 0.838 0.048
Cu 4a 0.956 0.159 0.777
Cu 4a 0.567 0.162 0.241
Cu 4a 0.840 0.336 0.817
Cu 4a 0.801 0.164 0.161
Cu 4a 0.722 0.164 0.856
Zn has 12 neighbours at 2.52–2.67 Å; Cu has 12 neighbours at 2.48–2.67 Å; Si has 12 neighbours at 2.50–2.58 Å.

The relaxation of Zn3Cu9Si on the coarser k-mesh, printed by the script:
step   energy/eV  volume/Å³  force/(eV/Å)  pressure/GPa  cycles
   1  -260.20242    314.534        0.0602         -3.95      13
   2  -260.32793    307.379        0.0191        -0.635      17
   3  -260.34575    305.722        0.0189         0.073      14
   4  -260.35342    305.175         0.018         0.505      15
   5   -260.3549    305.829        0.0064         0.303      18
   6   -260.3548    306.807        0.0093        -0.038      18

VASP's OSZICAR for Zn3Cu9Si, on the final 8×5×3 k-mesh:
       N       E                     dE             d eps       ncg     rms          rms(c)
DAV:   1    -0.260742372535E+03   -0.26074E+03   -0.52038E+00 36592   0.247E+01    0.697E+00
DAV:   2    -0.260616805415E+03    0.12557E+00   -0.34259E+00 28848   0.413E+01    0.572E+00
DAV:   3    -0.260400248161E+03    0.21656E+00   -0.12321E+00 27464   0.254E+01    0.173E+00
DAV:   4    -0.260383305381E+03    0.16943E-01   -0.21094E-01 27288   0.730E+00    0.114E+00
DAV:   5    -0.260393684822E+03   -0.10379E-01   -0.99847E-02 34160   0.303E+00    0.892E-01
DAV:   6    -0.260394142279E+03   -0.45746E-03   -0.19402E-02 28952   0.207E+00    0.555E-01
DAV:   7    -0.260393561089E+03    0.58119E-03   -0.54793E-03 26920   0.150E+00    0.398E-01
DAV:   8    -0.260393282557E+03    0.27853E-03   -0.19941E-03 36528   0.845E-01    0.216E-01
DAV:   9    -0.260393247083E+03    0.35474E-04   -0.10219E-03 23960   0.413E-01    0.865E-02
DAV:  10    -0.260393233041E+03    0.14042E-04   -0.23624E-04 28888   0.237E-01    0.654E-02
DAV:  11    -0.260393224312E+03    0.87292E-05   -0.83822E-05 26928   0.118E-01    0.284E-02
DAV:  12    -0.260393217573E+03    0.67397E-05   -0.86034E-06 12224   0.641E-02
   1 F= -.26039322E+03 E0= -.26037311E+03  d E =-.402188E-01

ZnCu8Si, as DFT relaxed it:
Pmm2; a 4.133, b 12.651, c 4.408, α 90.0, β 90.0, γ 90.0
Zn 2g 0.000 0.703 0.085
Si 1d 0.500 0.500 0.422
Si 1a 0.000 0.000 0.578
Cu 2h 0.500 0.201 0.916
Cu 2h 0.500 0.099 0.408
Cu 2h 0.500 0.598 0.921
Cu 2g 0.000 0.097 0.078
Cu 2g 0.000 0.599 0.596
Cu 2h 0.500 0.302 0.423
Cu 2g 0.000 0.803 0.581
Cu 1c 0.500 0.000 0.897
Cu 1b 0.000 0.500 0.107
Zn has 12 neighbours at 2.51–2.61 Å; Cu has 12 neighbours at 2.46–2.61 Å; Si has 12 neighbours at 2.49–2.53 Å.

The relaxation of ZnCu8Si on the coarser k-mesh, printed by the script:
step   energy/eV  volume/Å³  force/(eV/Å)  pressure/GPa  cycles
   1  -204.30937    236.511        0.1334        -4.001      15
   2  -204.41612    231.879         0.041         -0.88      14
   3  -204.42151    230.433        0.0294         -0.09      15
   4  -204.42195    230.244        0.0123         0.305      17
   5  -204.42172    230.575        0.0104           0.4      15
   6  -204.36901    235.298        0.1135        -3.028      15
   7  -204.42131    231.089        0.0109        -0.347      17
   8  -204.42143    230.845        0.0046         -0.14      16
   9  -204.42177    230.678        0.0015         0.155      17
  10  -204.42148    230.764        0.0012         0.436      18
  11  -204.42146    230.825        0.0015         0.604      18
  12  -204.42137    230.841        0.0019         0.039      21
  13   -204.4789    230.841        0.0876        -0.513      14
  14  -204.49759    230.051        0.0821         0.058      14
  15  -204.50095    230.041        0.0307         0.248      15
  16  -204.50189    230.497        0.0078         0.032      14

VASP's OSZICAR for ZnCu8Si, on the final 8×8×3 k-mesh:
       N       E                     dE             d eps       ncg     rms          rms(c)
DAV:   1    -0.205360620011E+03   -0.20536E+03   -0.70212E+00 16496   0.254E+01    0.116E+01
DAV:   2    -0.204952373591E+03    0.40825E+00   -0.85503E+00 15328   0.518E+01    0.852E+00
DAV:   3    -0.204621426848E+03    0.33095E+00   -0.34569E+00 15648   0.397E+01    0.344E+00
DAV:   4    -0.204500939560E+03    0.12049E+00   -0.62233E-01 16280   0.157E+01    0.182E+00
DAV:   5    -0.204513312117E+03   -0.12373E-01   -0.17598E-01 16800   0.396E+00    0.105E+00
DAV:   6    -0.204514351870E+03   -0.10398E-02   -0.34981E-02 16176   0.218E+00    0.723E-01
DAV:   7    -0.204515278641E+03   -0.92677E-03   -0.12733E-02 14712   0.151E+00    0.469E-01
DAV:   8    -0.204515075426E+03    0.20321E-03   -0.52067E-03 18784   0.119E+00    0.417E-01
DAV:   9    -0.204514953503E+03    0.12192E-03   -0.22274E-03 21952   0.609E-01    0.240E-01
DAV:  10    -0.204514944668E+03    0.88355E-05   -0.43355E-04 16552   0.281E-01    0.153E-01
DAV:  11    -0.204514947160E+03   -0.24925E-05   -0.15653E-04 17912   0.161E-01    0.847E-02
DAV:  12    -0.204514941650E+03    0.55106E-05   -0.91599E-05 15904   0.930E-02    0.438E-02
DAV:  13    -0.204514942654E+03   -0.10048E-05   -0.98204E-06  7936   0.374E-02
   1 F= -.20451494E+03 E0= -.20450189E+03  d E =-.260988E-01

ZnCu3, as DFT relaxed it:
Pm-3m; a 3.609, b 3.609, c 3.609, α 90.0, β 90.0, γ 90.0
Zn 1a 0.000 0.000 0.000
Cu 3c 0.000 0.500 0.500
Zn has 12 neighbours at 2.55 Å; Cu has 12 neighbours at 2.55 Å.

The relaxation of ZnCu3 on the coarser k-mesh, printed by the script:
step  energy/eV  volume/Å³  force/(eV/Å)  pressure/GPa  cycles
   1  -40.42784     47.753             0        -2.843       9
   2  -40.43603     46.834             0         0.065      15
   3  -40.42601     46.834             0         0.576       9
   4  -40.42603     47.001             0         0.105      12

VASP's OSZICAR for ZnCu3, on the final 9×9×9 k-mesh:
       N       E                     dE             d eps       ncg     rms          rms(c)
DAV:   1    -0.408301453697E+02   -0.40830E+02   -0.17238E+00  4048   0.220E+01    0.707E+00
DAV:   2    -0.406019586363E+02    0.22819E+00   -0.23384E+00  4656   0.252E+01    0.438E+00
DAV:   3    -0.404313141199E+02    0.17064E+00   -0.42854E-01  4720   0.133E+01    0.375E-01
DAV:   4    -0.404320370020E+02   -0.72288E-03   -0.13694E-02  5504   0.257E+00    0.164E-01
DAV:   5    -0.404320079755E+02    0.29026E-04   -0.38228E-04  5264   0.189E-01    0.410E-02
DAV:   6    -0.404319920842E+02    0.15891E-04   -0.36272E-05  4624   0.911E-02    0.683E-03
DAV:   7    -0.404319939152E+02   -0.18310E-05   -0.23952E-06  4608   0.206E-02    0.341E-03
DAV:   8    -0.404319926332E+02    0.12820E-05   -0.95507E-08  2448   0.518E-03    0.128E-03
DAV:   9    -0.404319919567E+02    0.67656E-06   -0.51570E-08  2496   0.268E-03
   1 F= -.40431992E+02 E0= -.40426026E+02  d E =-.119320E-01

Cu, as DFT relaxed it:
Fm-3m; a 3.561, b 3.561, c 3.561, α 90.0, β 90.0, γ 90.0
Cu 4a 0.000 0.000 0.000
Cu has 12 neighbours at 2.52 Å.

The relaxation of Cu on the coarser k-mesh, printed by the script:
step  energy/eV  volume/Å³  force/(eV/Å)  pressure/GPa  cycles
   1  -10.55191     11.454             0        -2.731       8
   2  -10.55364     11.261             0        -0.175      11
   3  -10.54622     11.261             0         0.395       8
   4  -10.54627     11.286             0        -0.132      12

VASP's OSZICAR for Cu, on the final 16×16×16 k-mesh:
       N       E                     dE             d eps       ncg     rms          rms(c)
DAV:   1    -0.106254154828E+02   -0.10625E+02   -0.66552E-01  6004   0.853E+00    0.321E+00
DAV:   2    -0.105714252997E+02    0.53990E-01   -0.10028E+00  7188   0.109E+01    0.164E+00
DAV:   3    -0.105464818891E+02    0.24943E-01   -0.16833E-01  7212   0.416E+00    0.105E-01
DAV:   4    -0.105470210591E+02   -0.53917E-03   -0.15921E-03  7096   0.243E-01    0.528E-02
DAV:   5    -0.105470347715E+02   -0.13712E-04   -0.20643E-05  6572   0.570E-02    0.272E-02
DAV:   6    -0.105470245210E+02    0.10250E-04   -0.45986E-05  7136   0.574E-02    0.409E-03
DAV:   7    -0.105470248408E+02   -0.31983E-06   -0.86348E-07  6920   0.887E-03    0.235E-03
DAV:   8    -0.105470249001E+02   -0.59231E-07   -0.22248E-08  4140   0.131E-03
   1 F= -.10547025E+02 E0= -.10546271E+02  d E =-.150812E-02

The lowest states of the two searches for Zn4Cu8Si, in the potential:
group  atoms  Å³/atom  meV/atom
Cm        13    12.29       0.0
Cm        13    12.29       0.8
Cm        13    12.28       0.9
Cm        13    12.29       2.6
Cm        13    12.28       3.0
P1        26    12.28       3.6
Cm        13    12.29       3.7
Cm        13    12.29       4.0
P1        26    12.29       4.1
Cm        26    12.29       4.1
Cm        13    12.29       4.7
Cm        13    12.30       4.8

The lowest of them:
Cm; a 8.014, b 3.723, c 10.720, α 90.0, β 92.7, γ 90.0
Zn 2a 0.334 0.000 0.455
Zn 2a 0.083 0.500 0.771
Zn 2a 0.458 0.500 0.614
Zn 2a 0.212 0.000 0.929
Si 2a 0.112 0.000 0.160
Cu 2a 0.147 0.500 0.535
Cu 2a 0.270 0.000 0.691
Cu 2a 0.214 0.500 0.303
Cu 2a 0.411 0.000 0.228
Cu 2a 0.020 0.500 0.006
Cu 2a 0.025 0.000 0.379
Cu 2a 0.395 0.500 0.849
Cu 2a 0.321 0.500 0.080
Zn has 12 neighbours at 2.54–2.68 Å; Cu has 12 neighbours at 2.44–2.68 Å; Si has 12 neighbours at 2.44–2.67 Å.

The lowest states of the two searches for Zn3Cu9Si, in the potential:
group  atoms  Å³/atom  meV/atom
Cc        26    12.10       0.0
Cm        13    12.10       2.4
Cm        13    12.10       2.4
Cm        13    12.10       4.4
Cm        13    12.10       4.4
P1        26    12.10       4.7
Cm        13    12.12       5.7
Cm        13    12.11       5.7
Cm        13    12.11       5.7
Cm        13    12.11       5.7
P1        26    12.10       6.1
Cm        13    12.11       6.3

The lowest of them:
Cc; a 21.299, b 4.445, c 6.646, α 90.0, β 91.4, γ 90.0
Zn 4a 0.121 0.830 0.030
Zn 4a 0.239 0.674 0.988
Zn 4a 0.318 0.322 0.801
Si 4a 0.470 0.670 0.915
Cu 4a 0.006 0.665 0.069
Cu 4a 0.395 0.337 0.109
Cu 4a 0.082 0.333 0.875
Cu 4a 0.358 0.830 0.953
Cu 4a 0.044 0.164 0.221
Cu 4a 0.433 0.165 0.761
Cu 4a 0.160 0.329 0.182
Cu 4a 0.199 0.172 0.838
Cu 4a 0.278 0.172 0.145
Zn has 12 neighbours at 2.54–2.65 Å; Cu has 12 neighbours at 2.51–2.64 Å; Si has 12 neighbours at 2.51–2.58 Å.

The lowest states of the two searches for Zn3Cu8Si2, in the potential:
group  atoms  Å³/atom  meV/atom
C2/m      13    12.18       0.0
Cm        13    12.19       0.4
Cm        13    12.19       0.5
C2/m      13    12.19       0.8
Cm        13    12.18       1.0
Cm        13    12.20       1.2
Cm        13    12.21       1.4
Cm        13    12.21       1.6
Cm        13    12.19       2.0
Cm        13    12.22       2.1
Cm        13    12.21       2.3
Cm        13    12.22       2.7

The lowest of them:
C2/m; a 15.009, b 3.661, c 5.780, α 90.0, β 94.3, γ 90.0
Zn 2a 0.000 0.000 0.000
Zn 4i 0.039 0.500 0.308
Si 4i 0.271 0.500 0.172
Cu 4i 0.080 0.000 0.610
Cu 4i 0.194 0.500 0.528
Cu 4i 0.158 0.000 0.212
Cu 4i 0.121 0.500 0.916
Zn has 12 neighbours at 2.56–2.66 Å; Cu has 12 neighbours at 2.44–2.66 Å; Si has 10 neighbours at 2.44–2.60 Å.

The lowest states of the two searches for ZnCu8Si, in the potential:
group  atoms  Å³/atom  meV/atom
Pmm2      20    11.83       0.0
Pmm2      20    11.82       0.0
Pmn21     20    11.83       0.1
Pmn21     20    11.83       0.1
Pm        10    11.83       0.4
Pmm2      20    11.83       0.4
Pmm2      20    11.82       0.7
P21/m     20    11.84       1.0
P-1       20    11.83       1.7
Pm        20    11.82       1.8
P21/m     20    11.84       2.0
I41/a     20    11.82       2.7

The lowest of them:
Pmm2; a 4.168, b 12.785, c 4.438, α 90.0, β 90.0, γ 90.0
Zn 2g 0.000 0.703 0.083
Si 1d 0.500 0.500 0.424
Si 1a 0.000 0.000 0.579
Cu 2h 0.500 0.201 0.917
Cu 2h 0.500 0.099 0.409
Cu 2h 0.500 0.598 0.923
Cu 2g 0.000 0.097 0.078
Cu 2g 0.000 0.599 0.594
Cu 2h 0.500 0.302 0.425
Cu 2g 0.000 0.804 0.580
Cu 1c 0.500 0.000 0.897
Cu 1b 0.000 0.500 0.105
Zn has 12 neighbours at 2.53–2.63 Å; Cu has 12 neighbours at 2.48–2.63 Å; Si has 12 neighbours at 2.51–2.55 Å.

The lowest states of the two searches for Zn2Cu15Si3, in the potential:
group  atoms  Å³/atom  meV/atom
P1        40    11.86       0.0
P1        40    11.86       0.0
P1        40    11.86       0.1
P1        40    11.86       0.1
P1        40    11.86       0.1
P1        40    11.86       0.4
P1        40    11.87       2.3
P1        40    11.87       2.6
P1        40    11.87       2.7
P1        40    11.87       2.7
Pm        20    11.87       2.9
C2        40    11.85       4.3

The lowest of them:
P1; a 6.792, b 7.957, c 9.426, α 78.8, β 72.0, γ 83.0
Zn 0.534 0.968 0.265
Zn 0.734 0.773 0.865
Zn 0.063 0.931 0.035
Zn 0.129 0.368 0.064
Si 0.326 0.171 0.666
Si 0.668 0.333 0.837
Si 0.871 0.129 0.433
Si 0.926 0.571 0.464
Si 0.269 0.731 0.634
Si 0.471 0.532 0.232
Cu 0.965 0.534 0.730
Cu 0.041 0.965 0.764
Cu 0.981 0.266 0.616
Cu 0.282 0.466 0.517
Cu 0.016 0.234 0.880
Cu 0.321 0.433 0.779
Cu 0.164 0.336 0.335
Cu 0.236 0.761 0.370
Cu 0.183 0.067 0.219
Cu 0.483 0.270 0.118
Cu 0.216 0.034 0.484
Cu 0.515 0.236 0.386
Cu 0.368 0.134 0.931
Cu 0.436 0.565 0.967
Cu 0.386 0.868 0.814
Cu 0.685 0.072 0.714
Cu 0.413 0.830 0.085
Cu 0.714 0.038 0.982
Cu 0.564 0.937 0.535
Cu 0.638 0.363 0.569
Cu 0.579 0.663 0.420
Cu 0.885 0.864 0.320
Cu 0.618 0.633 0.681
Cu 0.918 0.833 0.582
Cu 0.765 0.730 0.134
Cu 0.835 0.165 0.172
Cu 0.781 0.465 0.016
Cu 0.089 0.667 0.912
Cu 0.814 0.434 0.287
Cu 0.118 0.631 0.186
Zn has 12 neighbours at 2.53–2.62 Å; Cu has 12 neighbours at 2.49–2.63 Å; Si has 12 neighbours at 2.49–2.62 Å.

The lowest states of the two searches for Zn13Cu12Si, in the potential:
group  atoms  Å³/atom  meV/atom
P1        26    12.88       0.0
P1        26    12.89       1.7
P1        52    12.89       3.0
P1        52    12.91       3.2
P1        26    12.86       4.1
P1        52    12.88       4.8
R-3       26    12.90      10.3
P1        26    12.88      11.9
P1        52    12.88      12.0
P1        52    12.87      12.2
P1        26    12.72      12.3
P1        26    12.89      12.6

The lowest of them:
P1; a 7.541, b 7.554, c 7.556, α 109.2, β 109.3, γ 109.1
Zn 0.453 0.813 0.460
Zn 0.131 0.503 0.874
Zn 0.195 0.547 0.554
Zn 0.873 0.142 0.503
Zn 0.132 0.880 0.505
Zn 0.875 0.507 0.142
Zn 0.426 0.184 0.187
Zn 0.820 0.601 0.828
Zn 0.501 0.133 0.868
Zn 0.542 0.200 0.555
Zn 0.824 0.827 0.596
Zn 0.542 0.543 0.186
Zn 0.498 0.860 0.118
Si 0.006 0.024 0.022
Cu 0.827 0.184 0.183
Cu 0.182 0.840 0.183
Cu 0.823 0.173 0.824
Cu 0.168 0.829 0.828
Cu 0.820 0.468 0.468
Cu 0.825 0.828 0.175
Cu 0.501 0.504 0.500
Cu 0.178 0.184 0.412
Cu 0.454 0.463 0.813
Cu 0.176 0.413 0.181
Cu 0.180 0.184 0.839
Cu 0.603 0.830 0.828
Zn has 10 to 12 neighbours at 2.47–2.95 Å; Cu has 11 or 12 neighbours at 2.43–2.83 Å; Si has 12 neighbours at 2.43–2.66 Å.

The lowest of them:
P21/m; a 6.027, b 5.381, c 12.280, α 90.0, β 92.0, γ 90.0
Zn 2e 0.278 0.250 0.734
Zn 2e 0.277 0.750 0.731
Zn 2e 0.221 0.250 0.014
Zn 2e 0.221 0.750 0.015
Zn 2e 0.720 0.250 0.761
Zn 2e 0.719 0.750 0.762
Si 2e 0.780 0.750 0.488
Cu 4f 0.533 0.001 0.110
Cu 4f 0.031 0.999 0.857
Cu 4f 0.966 0.498 0.636
Cu 4f 0.472 0.997 0.397
Cu 2e 0.790 0.250 0.483
Zn has 12 neighbours at 2.55–2.76 Å; Cu has 12 neighbours at 2.50–2.73 Å; Si has 12 neighbours at 2.50–2.74 Å.

The lowest states of the two searches for Zn8Cu9Si4, in the potential:
group  atoms  Å³/atom  meV/atom
Cm        21    13.38       0.0
Cm        21    13.36       4.2
Cm        21    13.35       5.1
Cm        21    13.38       5.1
Cm        21    13.35       6.2
Cm        42    13.46       6.5
P1        42    13.37       7.0
Cm        21    13.46       7.2
Cm        21    13.35       8.1
Cm        21    13.34      10.7
Cm        21    13.31      11.3
P1        42    13.37      13.0

The lowest of them:
Cm; a 13.327, b 3.941, c 12.046, α 90.0, β 117.4, γ 90.0
Zn 2a 0.676 0.500 0.018
Zn 2a 0.163 0.000 0.457
Zn 2a 0.002 0.500 0.917
Zn 2a 0.854 0.000 0.315
Zn 2a 0.344 0.500 0.836
Zn 2a 0.188 0.000 0.758
Zn 2a 0.029 0.500 0.676
Zn 2a 0.010 0.500 0.211
Si 2a 0.851 0.000 0.580
Si 2a 0.842 0.000 0.103
Si 2a 0.013 0.500 0.411
Si 2a 0.681 0.500 0.261
Cu 2a 0.340 0.000 0.686
Cu 2a 0.184 0.500 0.897
Cu 2a 0.013 0.000 0.792
Cu 2a 0.007 0.000 0.064
Cu 2a 0.350 0.000 0.988
Cu 2a 0.664 0.000 0.140
Cu 2a 0.183 0.500 0.608
Cu 2a 0.013 0.000 0.533
Cu 2a 0.853 0.500 0.456
Zn has 5 to 12 neighbours at 2.40–2.86 Å; Cu has 10 to 13 neighbours at 2.39–3.07 Å; Si has 5 to 9 neighbours at 2.39–2.73 Å.
